# A pull to the peak of the stress for F3-1: Hf8GaMo4

Its self-consistent runs, the preliminary ones and those for corrections included. Energies and band edges depend on the cutoff and k-points, and different programs and functionals share no zero
| Program | Functional | Cutoff (eV) | Cell | Å³/atom | k-points | Energy (eV) | Pressure (GPa) | Largest force (eV/Å) |
| --- | --- | --- | --- | --- | --- | --- | --- | --- |
| Our DFT code | r2scan+rvv10 | 500 | Hf8Mo4Ga1 | 19.245 | 47 | −149497.60144 | 0.010 | 0.0090 |
| Our DFT code | r2scan+rvv10 | 500 | Hf8Mo4Ga1 | 19.245 | 113 | −149497.59761 | 0.042 | 0.0199 |
| Our DFT code | r2scan+rvv10 | 500 | Hf8Mo4Ga1 | 19.329 | 95 | −149497.59128 | −0.515 | 0.0006 |
| Our DFT code | r2scan+rvv10 | 500 | Hf8Mo4Ga1 | 19.603 | 95 | −149497.56269 | −2.581 | 0.0015 |
| Our DFT code | r2scan+rvv10 | 500 | Hf8Mo4Ga1 | 19.346 | 95 | −149497.58245 | −0.620 | 0.0003 |
| Our DFT code | r2scan+rvv10 | 500 | Hf8Mo4Ga1 | 19.328 | 95 | −149497.58501 | −0.583 | 0.0006 |
| Our DFT code | r2scan+rvv10 | 500 | Hf8Mo4Ga1 | 19.323 | 95 | −149497.59137 | −0.476 | 0.0006 |
| Our DFT code | r2scan+rvv10 | 500 | Hf8Mo4Ga1 | 19.544 | 95 | −149497.43106 | −1.822 | 0.0010 |
| Our DFT code | r2scan+rvv10 | 500 | Hf8Mo4Ga1 | 19.813 | 95 | −149497.04666 | −2.982 | 0.0026 |
| Our DFT code | r2scan+rvv10 | 500 | Hf8Mo4Ga1 | 19.800 | 95 | −149497.09257 | −2.917 | 0.0085 |
| Our DFT code | r2scan+rvv10 | 500 | Hf8Mo4Ga1 | 19.838 | 95 | −149497.09382 | −3.195 | 0.0037 |
| Our DFT code | r2scan+rvv10 | 500 | Hf8Mo4Ga1 | 20.089 | 95 | −149496.36438 | −3.789 | 0.0081 |
| Our DFT code | r2scan+rvv10 | 500 | Hf8Mo4Ga1 | 20.207 | 95 | −149496.40687 | −4.655 | 0.0025 |
| Our DFT code | r2scan+rvv10 | 500 | Hf8Mo4Ga1 | 20.182 | 95 | −149496.40672 | −4.478 | 0.0072 |
| Our DFT code | r2scan+rvv10 | 500 | Hf8Mo4Ga1 | 20.501 | 95 | −149495.58026 | −5.115 | 0.0070 |
| Our DFT code | r2scan+rvv10 | 500 | Hf8Mo4Ga1 | 20.426 | 95 | −149495.58874 | −4.618 | 0.0043 |
| Our DFT code | r2scan+rvv10 | 500 | Hf8Mo4Ga1 | 20.311 | 95 | −149495.66567 | −5.387 | 0.0026 |
| Our DFT code | r2scan+rvv10 | 500 | Hf8Mo4Ga1 | 19.533 | 95 | −149495.98303 | −0.561 | 0.0022 |
| Our DFT code | r2scan+rvv10 | 500 | Hf8Mo4Ga1 | 19.391 | 95 | −149496.03506 | 0.278 | 0.0045 |
| Our DFT code | r2scan+rvv10 | 500 | Hf8Mo4Ga1 | 19.390 | 95 | −149496.03706 | 0.317 | 0.0023 |
| Our DFT code | r2scan+rvv10 | 500 | Hf8Mo4Ga1 | 19.392 | 95 | −149496.03706 | 0.297 | 0.0041 |
| Our DFT code | r2scan+rvv10 | 500 | Hf8Mo4Ga1 | 19.393 | 95 | −149496.03706 | 0.293 | 0.0036 |
| Our DFT code | r2scan+rvv10 | 500 | Hf8Mo4Ga1 | 20.013 | 95 | −149496.77764 | −3.915 | 0.0039 |
| Our DFT code | r2scan+rvv10 | 500 | Hf8Mo4Ga1 | 20.344 | 95 | −149495.99737 | −4.896 | 0.0074 |
| Our DFT code | r2scan+rvv10 | 500 | Hf8Mo4Ga1 | 20.264 | 95 | −149496.20561 | −4.708 | 0.0072 |
| Our DFT code | r2scan+rvv10 | 500 | Hf8Mo4Ga1 | 20.423 | 95 | −149495.78607 | −5.028 | 0.0116 |
| Our DFT code | r2scan+rvv10 | 500 | Hf8Mo4Ga1 | 20.401 | 95 | −149495.78763 | −4.894 | 0.0097 |
